# Charges and bonding: SiMo3H22, polymorph S3

Calculated with VASP (r²SCAN+rVV10 and r²SCAN).

The nominal charges in SiMo3H22 are Si +4, Mo +6 and H -1.

Charges and bonding of SiMo3H22 in polymorph S3
Structure: S3 (P1), 52 atoms
Method: Bader basins of the density in r²SCAN with rVV10, by critic2

Bader charges (e) and basin volumes (Å³), as each element's mean (± is the change with lighter settings, and at least 0.01)
Si: +0.98 ± 0.02, nominal charge +4, volume 13.6
Mo: +0.54 ± 0.01, nominal charge +6, volume 14.0, sites from +0.43 to +0.71
H: -0.12 ± 0.01, nominal charge -1, volume 10.0, sites from -0.62 to +0.01
Nominal charges are assumed with the formula, for every polymorph alike, and need not be this structure's oxidation states

Hirshfeld charges (e), as each element's mean
Si +0.02, Mo +0.15, H -0.02

Least density on the line between neighbours (e/Å³), as a mean, with their mean distance and the ELF there
H–H: 1.85 at 0.74 Å, ELF 1.00
Si–H: 0.73 at 1.55 Å, ELF 0.93
Si–Mo: 0.47 at 2.49 Å, ELF 0.47
Mo–H: 0.40 at 2.01 Å, ELF 0.24
Mo–Mo: 0.32 at 2.87 Å, ELF 0.33
Only the outer shell of Si counts in this ELF, which raises it beside that element even where a bond is ionic. A high value there doesn't show covalent bonding.

Range of the smooth density's electrostatic energy at the nuclei, among each element's sites (eV; not core levels: no exchange, correlation or one-centre terms)
Si 0.00, Mo 0.53, H 1.66

Wall time and hardware
Rough PBE steps, only to start the orbitals (for the charges), in VASP at 600 eV, 52 atoms of S3 (P1), 39 k-points, 116 bands: 461 s on 16 CPU cores (Intel(R) Xeon(R) Processor)
r²SCAN+rVV10, self-consistent (for the charges), in VASP at 600 eV, 52 atoms of S3 (P1), 39 k-points, 116 bands: 1751 s on 16 CPU cores (Intel(R) Xeon(R) Processor)
r²SCAN+rVV10, ELF of converged orbitals (for the charges), in VASP at 600 eV, 52 atoms of S3 (P1), 39 k-points, 116 bands: 17 s on 16 CPU cores (Intel(R) Xeon(R) Processor)
Rough PBE steps, only to start the orbitals (for the charges' error bars), in VASP at 500 eV, 52 atoms of S3 (P1), 21 k-points, 115 bands: 184 s on 16 CPU cores (AMD EPYC)
r²SCAN, self-consistent (for the charges' error bars), in VASP at 500 eV, 52 atoms of S3 (P1), 21 k-points, 115 bands: 580 s on 16 CPU cores (AMD EPYC)
Bader basins in critic2, 52 atoms of S3 (P1), grid 48×80×540: 5.6 s with 16 CPU threads (Intel(R) Xeon(R) Processor)
Hirshfeld charges in critic2, 52 atoms of S3 (P1), grid 48×80×540: 15.2 s with 16 CPU threads (Intel(R) Xeon(R) Processor)
